# A shear to the peak of the stress for S1: Lu2Cr3I12F3

Its self-consistent runs, the preliminary ones and those for corrections included. Energies and band edges depend on the program, functional, cutoff and k-points. A gap that is reported also takes in k-points off these meshes. This build of our DFT code has its own zero of energy, so its totals and levels can't be compared with an earlier build's, and its gaps can differ too
| Program | Functional | Cutoff (eV) | Cell | Å³/atom | k-points | Energy (eV) | Band edges on its mesh (eV) | Pressure (GPa) | Largest force (eV/Å) |
| --- | --- | --- | --- | --- | --- | --- | --- | --- | --- |
| Our DFT code | r2scan+rvv10 (spin) | 500 | Lu4Cr6I24F6 | 34.441 | 4 | −134.20363 | −6.4271 −5.0949 | −0.328 | 0.1754 |
| Our DFT code | r2scan+rvv10 (spin) | 500 | Lu4Cr6I24F6 | 33.997 | 4 | −134.22535 | −6.3894 −5.0929 | −0.000 | 0.0009 |
| Our DFT code | r2scan+rvv10 (spin) | 500 | Lu4Cr6I24F6 | 33.997 | 13 | −134.22729 | −6.3878 −5.1181 | −0.001 | 0.0009 |
| Our DFT code | r2scan+rvv10 (spin) | 500 | Lu4Cr6I24F6 | 33.997 | 6 | −134.22372 | −6.4022 −5.1063 | 0.005 | 0.0003 |
| Our DFT code | r2scan+rvv10 (spin) | 500 | Lu4Cr6I24F6 | 34.337 | 6 | −134.20607 | −6.4081 −5.1119 | −0.206 | 0.0009 |
| Our DFT code | r2scan+rvv10 (spin) | 500 | Lu4Cr6I24F6 | 34.337 | 6 | −134.20608 | −6.4155 −5.1173 | −0.207 | 0.0004 |
| Our DFT code | r2scan+rvv10 (spin) | 500 | Lu4Cr6I24F6 | 34.337 | 6 | −134.21668 | −6.4268 −5.1030 | −0.074 | 0.0003 |
| Our DFT code | r2scan+rvv10 (spin) | 500 | Lu4Cr6I24F6 | 33.990 | 6 | −134.22377 | −6.4011 −5.1071 | −0.000 | 0.0003 |
| Our DFT code | r2scan+rvv10 (spin) | 500 | Lu4Cr6I24F6 | 33.970 | 6 | −134.17932 | −6.4364 −5.0865 | 0.025 | 0.0011 |
| Our DFT code | r2scan+rvv10 (spin) | 500 | Lu4Cr6I24F6 | 34.110 | 6 | −134.18051 | −6.4463 −5.0852 | −0.003 | 0.0009 |
| Our DFT code | r2scan+rvv10 (spin) | 500 | Lu4Cr6I24F6 | 34.104 | 6 | −134.18052 | −6.4460 −5.0851 | 0.000 | 0.0002 |
| Our DFT code | r2scan+rvv10 (spin) | 500 | Lu4Cr6I24F6 | 34.256 | 6 | −134.07030 | −6.4609 −5.0564 | 0.035 | 0.0005 |
| Our DFT code | r2scan+rvv10 (spin) | 500 | Lu4Cr6I24F6 | 34.433 | 6 | −134.07287 | −6.4608 −5.0544 | 0.008 | 0.0013 |
| Our DFT code | r2scan+rvv10 (spin) | 500 | Lu4Cr6I24F6 | 34.460 | 6 | −134.07291 | −6.4615 −5.0543 | 0.001 | 0.0007 |
| Our DFT code | r2scan+rvv10 (spin) | 500 | Lu4Cr6I24F6 | 34.815 | 6 | −133.96473 | −6.4630 −5.0289 | 0.002 | 0.0022 |
| Our DFT code | r2scan+rvv10 (spin) | 500 | Lu4Cr6I24F6 | 34.870 | 6 | −133.96494 | −6.4617 −5.0273 | −0.001 | 0.0016 |
| Our DFT code | r2scan+rvv10 (spin) | 500 | Lu4Cr6I24F6 | 34.282 | 6 | −134.13048 | −6.4637 −5.0701 | −0.003 | 0.0010 |
| Our DFT code | r2scan+rvv10 (spin) | 500 | Lu4Cr6I24F6 | 34.266 | 6 | −134.13051 | −6.4641 −5.0704 | −0.001 | 0.0009 |
| Our DFT code | r2scan+rvv10 (spin) | 500 | Lu4Cr6I24F6 | 34.637 | 6 | −134.01565 | −6.4614 −5.0396 | 0.004 | 0.0023 |
| Our DFT code | r2scan+rvv10 (spin) | 500 | Lu4Cr6I24F6 | 34.675 | 6 | −134.01571 | −6.4609 −5.0389 | −0.000 | 0.0008 |
| Our DFT code | r2scan+rvv10 (spin) | 500 | Lu4Cr6I24F6 | 34.363 | 6 | −134.10213 | −6.4627 −5.0624 | 0.000 | 0.0013 |
| Our DFT code | r2scan+rvv10 (spin) | 500 | Lu4Cr6I24F6 | 34.568 | 6 | −134.04382 | −6.4610 −5.0465 | −0.000 | 0.0024 |

Further known sources of error: the choice of spin order or orbital filling.
